# More states and competing phases in DFT: Ca3Sc2Cr2S3F18

DFT here is VASP in r²SCAN+rVV10.

CaScF5, as DFT relaxed it:
P-1; a 4.900, b 5.663, c 6.471, α 98.6, β 111.5, γ 91.2
Ca 2i 0.847 0.587 0.228
Sc 2i 0.595 0.910 0.759
F 2i 0.012 0.938 0.185
F 2i 0.783 0.308 0.426
F 2i 0.564 0.212 0.992
F 2i 0.774 0.596 0.830
F 2i 0.378 0.167 0.567
Ca has 8 F at 2.22–2.47 Å; Sc has 7 F at 1.98–2.22 Å.

The relaxation of CaScF5 on the coarser k-mesh, printed by the script:
step   energy/eV  volume/Å³  force/(eV/Å)  pressure/GPa  cycles
   1  -138.68814    166.366        0.1148        -0.302       9
   2  -138.68949    163.059        0.1166         1.235      11
   3  -138.69729     164.58        0.0078        -0.074      13

VASP's OSZICAR for CaScF5, on the final 5×4×4 k-mesh:
       N       E                     dE             d eps       ncg     rms          rms(c)
DAV:   1    -0.139009820605E+03   -0.13901E+03   -0.36549E+00 10528   0.176E+01    0.368E+00
DAV:   2    -0.138694464553E+03    0.31536E+00   -0.10985E+00 11856   0.141E+01    0.104E+00
DAV:   3    -0.138698811703E+03   -0.43472E-02   -0.14240E-01 11301   0.257E+00    0.938E-01
DAV:   4    -0.138699748218E+03   -0.93651E-03   -0.33903E-02 11480   0.194E+00    0.350E-01
DAV:   5    -0.138697510880E+03    0.22373E-02   -0.41062E-03 11730   0.723E-01    0.131E-01
DAV:   6    -0.138697388540E+03    0.12234E-03   -0.24173E-03 11776   0.402E-01    0.573E-02
DAV:   7    -0.138697389144E+03   -0.60439E-06   -0.95781E-05 11680   0.105E-01    0.973E-03
DAV:   8    -0.138697387636E+03    0.15080E-05   -0.31568E-06  5544   0.284E-02
   1 F= -.13869739E+03 E0= -.13869739E+03  d E =-.318784E-26

CaSc2F8, as DFT relaxed it:
Cmcm; a 6.981, b 11.408, c 7.147, α 90.0, β 90.0, γ 90.0
Ca 4c 0.500 0.935 0.750
Sc 4c 0.500 0.752 0.250
Sc 4c 0.500 0.617 0.750
F 8g 0.796 0.004 0.750
F 8f 0.500 0.884 0.436
F 8f 0.500 0.645 0.027
F 8g 0.703 0.757 0.750
Ca has 8 F at 2.21–2.48 Å; Sc has 6 F at 1.93–2.13 Å.

The relaxation of CaSc2F8 on the coarser k-mesh, printed by the script:
step   energy/eV  volume/Å³  force/(eV/Å)  pressure/GPa  cycles
   1  -216.75914    286.037        0.0762        -0.222      10
   2  -216.76546     284.57        0.0038        -0.001      12

VASP's OSZICAR for CaSc2F8, on the final 4×4×3 k-mesh:
       N       E                     dE             d eps       ncg     rms          rms(c)
DAV:   1    -0.216889097259E+03   -0.21689E+03   -0.34872E+00  5384   0.189E+01    0.201E+00
DAV:   2    -0.216769062547E+03    0.12003E+00   -0.44949E-01  5648   0.810E+00    0.972E-01
DAV:   3    -0.216767293491E+03    0.17691E-02   -0.93225E-02  6256   0.212E+00    0.816E-01
DAV:   4    -0.216772212226E+03   -0.49187E-02   -0.42220E-02  5848   0.203E+00    0.436E-01
DAV:   5    -0.216767829789E+03    0.43824E-02   -0.85768E-03  5984   0.974E-01    0.129E-01
DAV:   6    -0.216767830604E+03   -0.81502E-06   -0.42373E-03  5936   0.429E-01    0.801E-02
DAV:   7    -0.216767821908E+03    0.86959E-05   -0.22144E-04  6040   0.165E-01    0.348E-02
DAV:   8    -0.216767812446E+03    0.94621E-05   -0.10317E-05  2864   0.448E-02    0.196E-02
DAV:   9    -0.216767811397E+03    0.10487E-05   -0.41826E-05  4264   0.421E-02
   1 F= -.21676781E+03 E0= -.21676781E+03  d E =-.438134E-33

CaCr2F8, as DFT relaxed it:
Pnma; a 5.378, b 7.200, c 14.869, α 90.0, β 90.0, γ 90.0
Ca 4c 0.640 0.750 0.518
Cr 8d 0.857 0.497 0.332
F 8d 0.448 0.437 0.730
F 4c 0.819 0.250 0.288
F 8d 0.659 0.045 0.435
F 8d 0.140 0.058 0.397
F 4c 0.871 0.750 0.379
Ca has 7 F at 2.22–2.46 Å; Cr has 6 F at 1.85–1.96 Å.

The relaxation of CaCr2F8 on the coarser k-mesh, printed by the script:
step   energy/eV  volume/Å³  force/(eV/Å)  pressure/GPa  cycles
   1  -418.85432    584.832        0.1631          0.44      22
   2  -418.88328    573.206        0.1513         1.289      13
   3  -418.89201    571.616        0.1244        -0.346      16
   4  -418.91652    578.148        0.0542        -0.223      14
   5  -418.92416    575.448        0.0173         0.114      15
   6  -418.92372    575.754         0.004          0.07      13

VASP's OSZICAR for CaCr2F8, on the final 4×3×2 k-mesh:
       N       E                     dE             d eps       ncg     rms          rms(c)
DAV:   1     0.113882828663E+05    0.11388E+05   -0.17541E+05 12736   0.221E+03
DAV:   2     0.233611946994E+04   -0.90522E+04   -0.86933E+04 15824   0.124E+03
DAV:   3    -0.161853844310E+02   -0.23523E+04   -0.21797E+04 22160   0.719E+02
DAV:   4    -0.533560045409E+03   -0.51737E+03   -0.48976E+03 23040   0.427E+02
DAV:   5    -0.611375948738E+03   -0.77816E+02   -0.75667E+02 23040   0.173E+02
DAV:   6    -0.625574969284E+03   -0.14199E+02   -0.13793E+02 23040   0.791E+01    0.631E+01
DAV:   7    -0.428452162101E+03    0.19712E+03   -0.13363E+02 20824   0.995E+01    0.346E+01
DAV:   8    -0.417244314450E+03    0.11208E+02   -0.77185E+01 22296   0.549E+01    0.252E+01
DAV:   9    -0.418099753708E+03   -0.85544E+00   -0.12913E+01 23040   0.249E+01    0.220E+01
DAV:  10    -0.418663923654E+03   -0.56417E+00   -0.57669E+00 19984   0.254E+01    0.581E+00
DAV:  11    -0.418896880722E+03   -0.23296E+00   -0.17339E+00 22560   0.962E+00    0.270E+00
DAV:  12    -0.418903129870E+03   -0.62491E-02   -0.30347E-01 22720   0.598E+00    0.147E+00
DAV:  13    -0.418917378039E+03   -0.14248E-01   -0.75651E-02 22880   0.198E+00    0.631E-01
DAV:  14    -0.418917497124E+03   -0.11908E-03   -0.12321E-02 22128   0.859E-01    0.404E-01
DAV:  15    -0.418921123455E+03   -0.36263E-02   -0.60304E-03 22000   0.481E-01    0.141E-01
DAV:  16    -0.418921649041E+03   -0.52559E-03   -0.12206E-03 22520   0.235E-01    0.617E-02
DAV:  17    -0.418921818698E+03   -0.16966E-03   -0.18711E-04 18120   0.112E-01    0.306E-02
DAV:  18    -0.418921853345E+03   -0.34647E-04   -0.36516E-05 10848   0.694E-02    0.152E-02
DAV:  19    -0.418921922402E+03   -0.69057E-04   -0.19310E-05  9648   0.506E-02    0.601E-03
DAV:  20    -0.418921902229E+03    0.20173E-04   -0.16794E-05  9568   0.454E-02    0.411E-03
DAV:  21    -0.418921887408E+03    0.14820E-04   -0.11955E-05  9552   0.405E-02    0.344E-03
DAV:  22    -0.418921922798E+03   -0.35389E-04   -0.78978E-06  9504   0.372E-02    0.187E-03
DAV:  23    -0.418921943335E+03   -0.20537E-04   -0.70050E-06  9464   0.303E-02    0.149E-03
DAV:  24    -0.418921947736E+03   -0.44015E-05   -0.59051E-06  9264   0.276E-02
   1 F= -.41892195E+03 E0= -.41892195E+03  d E =-.199184E-19  mag=    24.0000

Ca3ScCrF12, as DFT relaxed it:
P1; a 5.293, b 5.753, c 7.716, α 99.1, β 92.7, γ 110.9
Ca 0.590 0.460 0.598
Ca 0.016 0.420 0.969
Ca 0.750 0.965 0.254
Sc 0.334 0.003 0.886
Cr 0.167 0.716 0.428
F 0.673 0.185 0.763
F 0.409 0.049 0.414
F 0.946 0.708 0.826
F 0.627 0.218 0.088
F 0.424 0.586 0.333
F 0.989 0.694 0.205
F 0.348 0.736 0.655
F 0.929 0.379 0.439
F 0.245 0.264 0.769
F 0.902 0.841 0.514
F 0.431 0.746 0.004
F 0.100 0.110 0.070
Ca has 7 or 8 F at 2.22–2.49 Å; Sc has 7 F at 2.04–2.18 Å; Cr has 6 F at 1.89–1.93 Å.

The relaxation of Ca3ScCrF12 on the coarser k-mesh, printed by the script:
step   energy/eV  volume/Å³  force/(eV/Å)  pressure/GPa  cycles
   1  -166.60927    217.608        0.1964        -0.158      20
   2  -166.60972    213.284        0.2008         1.231      14
   3  -166.62112     215.37        0.0136         0.041      15

VASP's OSZICAR for Ca3ScCrF12, on the final 5×5×3 k-mesh:
       N       E                     dE             d eps       ncg     rms          rms(c)
DAV:   1     0.365519562792E+04    0.36552E+04   -0.67368E+04 14824   0.197E+03
DAV:   2     0.545986644814E+03   -0.31092E+04   -0.29770E+04 20656   0.113E+03
DAV:   3    -0.159940749132E+03   -0.70593E+03   -0.66997E+03 27376   0.537E+02
DAV:   4    -0.239478054035E+03   -0.79537E+02   -0.78376E+02 27960   0.226E+02
DAV:   5    -0.245275879077E+03   -0.57978E+01   -0.57213E+01 27680   0.573E+01
DAV:   6    -0.245931137309E+03   -0.65526E+00   -0.63717E+00 27720   0.189E+01    0.323E+01
DAV:   7    -0.173040293568E+03    0.72891E+02   -0.28253E+01 23448   0.554E+01    0.199E+01
DAV:   8    -0.166632138019E+03    0.64082E+01   -0.23567E+01 26416   0.416E+01    0.151E+01
DAV:   9    -0.166563048802E+03    0.69089E-01   -0.47130E+00 25272   0.139E+01    0.130E+01
DAV:  10    -0.166537334254E+03    0.25715E-01   -0.11599E+00 25656   0.143E+01    0.520E+00
DAV:  11    -0.166629015925E+03   -0.91682E-01   -0.44138E-01 25672   0.455E+00    0.163E+00
DAV:  12    -0.166617908949E+03    0.11107E-01   -0.10344E-01 24984   0.517E+00    0.685E-01
DAV:  13    -0.166622036014E+03   -0.41271E-02   -0.19089E-02 26960   0.187E+00    0.410E-01
DAV:  14    -0.166620920311E+03    0.11157E-02   -0.65941E-03 25808   0.763E-01    0.158E-01
DAV:  15    -0.166621137882E+03   -0.21757E-03   -0.10078E-03 26728   0.322E-01    0.942E-02
DAV:  16    -0.166621280121E+03   -0.14224E-03   -0.59845E-04 25632   0.220E-01    0.402E-02
DAV:  17    -0.166621284332E+03   -0.42113E-05   -0.54116E-05 22816   0.742E-02    0.377E-02
DAV:  18    -0.166621266909E+03    0.17423E-04   -0.60405E-05 21256   0.868E-02    0.949E-03
DAV:  19    -0.166621264706E+03    0.22031E-05   -0.11852E-05 14504   0.460E-02
   1 F= -.16662126E+03 E0= -.16662126E+03  d E =-.781877E-16  mag=     3.0000

Ca3Sc2Cr2F18, as DFT relaxed it:
P1; a 7.525, b 9.403, c 11.078, α 105.4, β 109.7, γ 101.9
Ca 0.731 0.548 0.899
Ca 0.350 0.193 0.335
Ca 0.790 0.576 0.522
Ca 0.278 0.605 0.969
Ca 0.874 0.186 0.374
Ca 0.322 0.610 0.554
Sc 0.819 0.264 0.691
Sc 0.498 0.308 0.089
Sc 0.281 0.267 0.691
Sc 0.026 0.310 0.091
Cr 0.266 0.920 0.799
Cr 0.709 0.731 0.265
Cr 0.769 0.917 0.805
Cr 0.207 0.733 0.267
F 0.040 0.969 0.820
F 0.603 0.232 0.247
F 0.853 0.501 0.725
F 0.463 0.453 0.450
F 0.247 0.197 0.116
F 0.665 0.233 0.492
F 0.775 0.783 0.450
F 0.435 0.733 0.218
F 0.784 0.934 0.270
F 0.732 0.053 0.702
F 0.617 0.650 0.064
F 0.113 0.742 0.637
F 0.628 0.517 0.259
F 0.264 0.796 0.904
F 0.127 0.377 0.788
F 0.560 0.283 0.702
F 0.443 0.093 0.962
F 0.896 0.354 0.907
F 0.487 0.863 0.770
F 0.036 0.231 0.245
F 0.218 0.222 0.492
F 0.005 0.446 0.486
F 0.782 0.363 0.105
F 0.408 0.508 0.732
F 0.350 0.787 0.454
F 0.967 0.713 0.294
F 0.249 0.939 0.278
F 0.272 0.415 0.054
F 0.058 0.652 0.067
F 0.674 0.731 0.650
F 0.169 0.520 0.256
F 0.806 0.792 0.911
F 0.466 0.353 0.906
F 0.271 0.055 0.697
F 0.844 0.094 0.965
F 0.968 0.156 0.586
Ca has 6 to 8 F at 2.12–2.60 Å; Sc has 7 F at 2.00–2.13 Å; Cr has 6 F at 1.84–1.96 Å.

The relaxation of Ca3Sc2Cr2F18 on the coarser k-mesh, printed by the script:
step   energy/eV  volume/Å³  force/(eV/Å)  pressure/GPa  cycles
   1  -485.41886    684.018        0.1821          0.04      28
   2  -485.45197     670.42        0.1444         0.748      13
   3  -485.47368    672.615        0.0872        -0.041      14
   4  -485.47791    673.911        0.0649        -0.239      14
   5  -485.48328    672.507        0.0224         0.051      13

VASP's OSZICAR for Ca3Sc2Cr2F18, on the final 4×3×3 k-mesh:
       N       E                     dE             d eps       ncg     rms          rms(c)
DAV:   1     0.114380843133E+05    0.11438E+05   -0.19459E+05 22170   0.199E+03
DAV:   2     0.206479188106E+04   -0.93733E+04   -0.89865E+04 28800   0.115E+03
DAV:   3    -0.289620085984E+03   -0.23544E+04   -0.21977E+04 40050   0.596E+02
DAV:   4    -0.675600203361E+03   -0.38598E+03   -0.37580E+03 41040   0.309E+02
DAV:   5    -0.720330131626E+03   -0.44730E+02   -0.43785E+02 41040   0.112E+02
DAV:   6    -0.727814794518E+03   -0.74847E+01   -0.72868E+01 41040   0.470E+01    0.674E+01
DAV:   7    -0.502579737612E+03    0.22524E+03   -0.10176E+02 35355   0.719E+01    0.417E+01
DAV:   8    -0.496103924275E+03    0.64758E+01   -0.68001E+01 39915   0.499E+01    0.432E+01
DAV:   9    -0.483403613541E+03    0.12700E+02   -0.32962E+01 39405   0.341E+01    0.270E+01
DAV:  10    -0.484212115200E+03   -0.80850E+00   -0.82023E+00 40590   0.153E+01    0.221E+01
DAV:  11    -0.484898596828E+03   -0.68648E+00   -0.34537E+00 38940   0.105E+01    0.140E+01
DAV:  12    -0.485373377394E+03   -0.47478E+00   -0.27790E+00 38715   0.903E+00    0.613E+00
DAV:  13    -0.485506275913E+03   -0.13290E+00   -0.67927E-01 36210   0.687E+00    0.191E+00
DAV:  14    -0.485508781784E+03   -0.25059E-02   -0.12989E-01 40140   0.293E+00    0.106E+00
DAV:  15    -0.485493100868E+03    0.15681E-01   -0.32467E-02 39165   0.173E+00    0.708E-01
DAV:  16    -0.485489747234E+03    0.33536E-02   -0.11483E-02 39555   0.111E+00    0.335E-01
DAV:  17    -0.485487153178E+03    0.25941E-02   -0.56828E-03 39120   0.895E-01    0.199E-01
DAV:  18    -0.485486201474E+03    0.95170E-03   -0.32444E-03 40245   0.461E-01    0.154E-01
DAV:  19    -0.485485846604E+03    0.35487E-03   -0.76775E-04 37020   0.203E-01    0.119E-01
DAV:  20    -0.485485089323E+03    0.75728E-03   -0.57659E-04 35745   0.375E-01    0.617E-02
DAV:  21    -0.485484950532E+03    0.13879E-03   -0.72465E-04 38385   0.177E-01    0.484E-02
DAV:  22    -0.485484863877E+03    0.86655E-04   -0.14421E-04 30675   0.114E-01    0.287E-02
DAV:  23    -0.485484839569E+03    0.24308E-04   -0.96161E-05 27300   0.760E-02    0.225E-02
DAV:  24    -0.485484831856E+03    0.77131E-05   -0.40727E-05 21390   0.714E-02
   1 F= -.48548483E+03 E0= -.48548483E+03  d E =-.118783E-76  mag=    11.9998

Ca2ScF7, as DFT relaxed it:
P-1; a 5.168, b 5.571, c 17.025, α 97.1, β 90.4, γ 90.5
Ca 2i 0.510 0.158 0.750
Ca 2i 0.999 0.659 0.752
Ca 2i 0.517 0.796 0.907
Ca 2i 0.987 0.176 0.596
Sc 2i 0.540 0.673 0.590
Sc 2i 0.974 0.298 0.913
F 2i 0.793 0.895 0.670
F 2i 0.828 0.992 0.837
F 2i 0.741 0.118 0.983
F 2i 0.807 0.834 0.523
F 2i 0.708 0.449 0.838
F 2i 0.686 0.436 0.667
F 2i 0.100 0.263 0.735
F 2i 0.410 0.776 0.765
F 2i 0.304 0.133 0.878
F 2i 0.363 0.994 0.618
F 2i 0.794 0.601 0.986
F 2i 0.665 0.356 0.519
F 2i 0.195 0.542 0.623
F 2i 0.157 0.584 0.874
Ca has 8 F at 2.22–2.49 Å; Sc has 7 F at 2.01–2.18 Å.

The relaxation of Ca2ScF7 on the coarser k-mesh, printed by the script:
step   energy/eV  volume/Å³  force/(eV/Å)  pressure/GPa  cycles
   1  -398.23908    490.422        0.0844        -0.439      10
   2  -398.25379    486.385        0.0101        -0.116      12

VASP's OSZICAR for Ca2ScF7, on the final 5×4×2 k-mesh:
       N       E                     dE             d eps       ncg     rms          rms(c)
DAV:   1    -0.398360211318E+03   -0.39836E+03   -0.70403E+00 14456   0.176E+01    0.244E+00
DAV:   2    -0.398259623643E+03    0.10059E+00   -0.79999E-01 15352   0.736E+00    0.156E+00
DAV:   3    -0.398255517265E+03    0.41064E-02   -0.97145E-02 17432   0.179E+00    0.153E+00
DAV:   4    -0.398259206062E+03   -0.36888E-02   -0.23427E-02 16688   0.124E+00    0.456E-01
DAV:   5    -0.398254334422E+03    0.48716E-02   -0.13179E-02 16408   0.766E-01    0.265E-01
DAV:   6    -0.398254427898E+03   -0.93475E-04   -0.36485E-03 16984   0.388E-01    0.829E-02
DAV:   7    -0.398254426202E+03    0.16956E-05   -0.24378E-04 16136   0.107E-01    0.700E-02
DAV:   8    -0.398254430038E+03   -0.38360E-05   -0.26916E-05  7616   0.494E-02
   1 F= -.39825443E+03 E0= -.39825443E+03  d E =-.709196E-16

CaCrF5, as DFT relaxed it:
P4/mmm; a 6.582, b 6.582, c 3.851, α 90.0, β 90.0, γ 90.0
Ca 2e 0.000 0.500 0.500
Cr 1a 0.000 0.000 0.000
Cr 1d 0.500 0.500 0.500
F 1b 0.000 0.000 0.500
F 4l 0.708 0.000 0.000
F 4k 0.298 0.298 0.500
F 1c 0.500 0.500 0.000
Ca has 8 F at 2.36–2.37 Å; Cr has 6 F at 1.88–1.93 Å.

The relaxation of CaCrF5 on the coarser k-mesh, printed by the script:
step   energy/eV  volume/Å³  force/(eV/Å)  pressure/GPa  cycles
   1  -135.20883    167.488        0.2137         0.325      17
   2  -135.21829    166.831         0.014         0.055      13

VASP's OSZICAR for CaCrF5, on the final 6×4×4 k-mesh:
       N       E                     dE             d eps       ncg     rms          rms(c)
DAV:   1     0.314812987131E+04    0.31481E+04   -0.57175E+04  8472   0.209E+03
DAV:   2     0.455603014189E+03   -0.26925E+04   -0.25824E+04 10728   0.113E+03
DAV:   3    -0.129199745965E+03   -0.58480E+03   -0.54668E+03 14768   0.534E+02
DAV:   4    -0.195929128992E+03   -0.66729E+02   -0.65156E+02 15360   0.229E+02
DAV:   5    -0.200183366940E+03   -0.42542E+01   -0.41533E+01 15352   0.601E+01
DAV:   6    -0.200632506285E+03   -0.44914E+00   -0.43721E+00 15320   0.192E+01    0.322E+01
DAV:   7    -0.139293520488E+03    0.61339E+02   -0.34717E+01 12504   0.718E+01    0.191E+01
DAV:   8    -0.134921397548E+03    0.43721E+01   -0.23177E+01 14632   0.541E+01    0.144E+01
DAV:   9    -0.135151914928E+03   -0.23052E+00   -0.17080E+00 14144   0.118E+01    0.126E+01
DAV:  10    -0.135155367961E+03   -0.34530E-02   -0.10531E+00 12432   0.129E+01    0.333E+00
DAV:  11    -0.135219037227E+03   -0.63669E-01   -0.23817E-01 15088   0.464E+00    0.148E+00
DAV:  12    -0.135217510535E+03    0.15267E-02   -0.43962E-02 14288   0.314E+00    0.481E-01
DAV:  13    -0.135218412725E+03   -0.90219E-03   -0.68760E-03 14048   0.130E+00    0.260E-01
DAV:  14    -0.135218559509E+03   -0.14678E-03   -0.18357E-03 13080   0.448E-01    0.113E-01
DAV:  15    -0.135218660999E+03   -0.10149E-03   -0.53449E-04 15104   0.276E-01    0.703E-02
DAV:  16    -0.135218681894E+03   -0.20896E-04   -0.12034E-04 13680   0.117E-01    0.424E-02
DAV:  17    -0.135218680608E+03    0.12857E-05   -0.49450E-06  6856   0.481E-02
   1 F= -.13521868E+03 E0= -.13521868E+03  d E =-.791763E-16  mag=     6.0000

CrF3, as DFT relaxed it:
R-3c; a 4.829, b 4.829, c 13.289, α 90.0, β 90.0, γ 120.0
Cr 6b 0.000 0.000 0.000
F 18e 0.025 0.333 0.083
Cr has 6 F at 1.91 Å.

The relaxation of CrF3 on the coarser k-mesh, printed by the script:
step  energy/eV  volume/Å³  force/(eV/Å)  pressure/GPa  cycles
   1  -74.87166       92.6        0.0306        -1.884      17
   2  -74.88295     90.758         0.038        -1.148      14
   3  -74.88635     89.455        0.0017         0.095      12

VASP's OSZICAR for CrF3, on the final 7×6×5 k-mesh:
       N       E                     dE             d eps       ncg     rms          rms(c)
DAV:   1     0.160756521656E+04    0.16076E+04   -0.38498E+04 26792   0.232E+03
DAV:   2     0.158687818863E+03   -0.14489E+04   -0.13729E+04 29272   0.119E+03
DAV:   3    -0.947227864367E+02   -0.25341E+03   -0.23731E+03 39776   0.500E+02
DAV:   4    -0.112937552596E+03   -0.18215E+02   -0.17693E+02 39664   0.155E+02
DAV:   5    -0.113620374778E+03   -0.68282E+00   -0.66394E+00 38816   0.279E+01
DAV:   6    -0.113670516582E+03   -0.50142E-01   -0.49382E-01 39360   0.690E+00    0.252E+01
DAV:   7    -0.772682243605E+02    0.36402E+02   -0.21874E+01 33232   0.896E+01    0.154E+01
DAV:   8    -0.747028092217E+02    0.25654E+01   -0.19877E+01 40320   0.809E+01    0.112E+01
DAV:   9    -0.748043364366E+02   -0.10153E+00   -0.75939E-01 37416   0.205E+01    0.941E+00
DAV:  10    -0.748267570404E+02   -0.22421E-01   -0.11099E+00 32536   0.142E+01    0.304E+00
DAV:  11    -0.748766979433E+02   -0.49941E-01   -0.16317E-01 35000   0.837E+00    0.136E+00
DAV:  12    -0.748848064431E+02   -0.81085E-02   -0.25023E-02 38448   0.333E+00    0.428E-01
DAV:  13    -0.748861282950E+02   -0.13219E-02   -0.33031E-03 38344   0.158E+00    0.260E-01
DAV:  14    -0.748862405221E+02   -0.11223E-03   -0.99994E-04 39248   0.972E-01    0.469E-02
DAV:  15    -0.748862645996E+02   -0.24078E-04   -0.10221E-04 38224   0.129E-01    0.460E-02
DAV:  16    -0.748862665925E+02   -0.19929E-05   -0.12610E-05 25296   0.608E-02
   1 F= -.74886267E+02 E0= -.74886267E+02  d E =-.116060E-66  mag=     6.0000
